# Searches of neighbouring compositions: SrEuCdSe3O9

DFT here is VASP in r²SCAN+rVV10. “The potential” is a learned interatomic potential.

SrEuCd2Se4O12, as DFT relaxed it:
P-1; a 7.264, b 7.268, c 11.880, α 89.5, β 89.5, γ 70.3
Sr 2i 0.648 0.649 0.649
Eu 2i 0.148 0.147 0.148
Cd 2i 0.875 0.875 0.374
Cd 2i 0.375 0.375 0.877
Se 2i 0.343 0.858 0.399
Se 2i 0.830 0.427 0.370
Se 2i 0.846 0.357 0.899
Se 2i 0.331 0.926 0.873
O 2i 0.010 0.541 0.726
O 2i 0.490 0.961 0.777
O 2i 0.196 0.717 0.385
O 2i 0.648 0.124 0.457
O 2i 0.780 0.639 0.447
O 2i 0.377 0.520 0.711
O 2i 0.123 0.980 0.792
O 2i 0.181 0.081 0.366
O 2i 0.697 0.217 0.886
O 2i 0.143 0.627 0.956
O 2i 0.281 0.138 0.951
O 2i 0.684 0.582 0.870
Sr has 8 O at 2.55–2.68 Å; Eu has 8 O at 2.52–2.65 Å; Cd has 4 O at 2.22–2.24 Å; Se has 3 O at 1.69–1.73 Å.

The relaxation of SrEuCd2Se4O12 on the coarser k-mesh, printed by the script:
step   energy/eV  volume/Å³  force/(eV/Å)  pressure/GPa  cycles
   1  -511.94199    592.012        0.8246         1.659      27
   2  -511.91878    580.249        0.8074         2.625      59
   3  -512.07415    590.514         0.049        -0.022      18
   4  -512.06967     591.67        0.0651        -0.132      37
   5  -512.07243    592.772        0.1512        -1.217      48
   6  -512.07106    589.847        0.0603         -0.15      33
   7  -512.07739    590.304        0.0242        -0.105      35

VASP's OSZICAR for SrEuCd2Se4O12, on the final 4×4×2 k-mesh:
       N       E                     dE             d eps       ncg     rms          rms(c)
DAV:   1     0.409346092978E+04    0.40935E+04   -0.14670E+05 16000   0.183E+03
DAV:   2     0.224363867555E+03   -0.38691E+04   -0.35522E+04 22440   0.802E+02
DAV:   3    -0.556634759832E+03   -0.78100E+03   -0.73531E+03 25120   0.310E+02
DAV:   4    -0.631338981450E+03   -0.74704E+02   -0.72685E+02 25830   0.106E+02
DAV:   5    -0.636284836371E+03   -0.49459E+01   -0.48625E+01 26860   0.277E+01
DAV:   6    -0.636662324990E+03   -0.37749E+00   -0.37442E+00 27460   0.735E+00    0.643E+01
DAV:   7    -0.520420073097E+03    0.11624E+03   -0.29796E+01 22500   0.316E+01    0.453E+01
DAV:   8    -0.510548922030E+03    0.98712E+01   -0.81441E+01 24540   0.357E+01    0.368E+01
DAV:   9    -0.512028427933E+03   -0.14795E+01   -0.10477E+01 24060   0.115E+01    0.275E+01
DAV:  10    -0.512061795617E+03   -0.33368E-01   -0.12022E+00 25450   0.549E+00    0.227E+01
DAV:  11    -0.512116444572E+03   -0.54649E-01   -0.19091E+00 23410   0.809E+00    0.154E+01
DAV:  12    -0.512091140689E+03    0.25304E-01   -0.49471E-01 25810   0.265E+00    0.103E+01
DAV:  13    -0.512055988096E+03    0.35153E-01   -0.20700E-01 25310   0.245E+00    0.573E+00
DAV:  14    -0.512071735903E+03   -0.15748E-01   -0.81771E-02 26810   0.109E+00    0.330E+00
DAV:  15    -0.512084885217E+03   -0.13149E-01   -0.42803E-02 28520   0.761E-01    0.169E+00
DAV:  16    -0.512089122792E+03   -0.42376E-02   -0.15847E-02 27490   0.457E-01    0.148E+00
DAV:  17    -0.512090342837E+03   -0.12200E-02   -0.61576E-03 27320   0.321E-01    0.230E-01
DAV:  18    -0.512090683780E+03   -0.34094E-03   -0.30014E-03 30540   0.155E-01    0.155E-01
DAV:  19    -0.512090767675E+03   -0.83895E-04   -0.11513E-03 28930   0.125E-01    0.120E-01
DAV:  20    -0.512090816962E+03   -0.49287E-04   -0.42909E-04 28340   0.677E-02    0.816E-02
DAV:  21    -0.512090833556E+03   -0.16595E-04   -0.16648E-04 21950   0.386E-02    0.704E-02
DAV:  22    -0.512090835896E+03   -0.23396E-05   -0.70590E-05 14250   0.292E-02
   1 F= -.51209084E+03 E0= -.51209033E+03  d E =-.100918E-02  mag=    13.9998

SrEuCdSe4O11, as DFT relaxed it:
P1; a 6.760, b 6.761, c 13.370, α 99.5, β 96.2, γ 103.8
Sr 0.892 0.066 0.157
Sr 0.442 0.156 0.360
Eu 0.376 0.595 0.178
Eu 0.707 0.088 0.639
Cd 0.286 0.468 0.640
Cd 0.931 0.649 0.313
Se 0.820 0.589 0.708
Se 0.957 0.193 0.426
Se 0.033 0.076 0.863
Se 0.835 0.492 0.071
Se 0.185 0.928 0.579
Se 0.471 0.679 0.436
Se 0.362 0.419 0.887
Se 0.346 0.023 0.106
O 0.659 0.266 0.057
O 0.742 0.748 0.637
O 0.337 0.459 0.469
O 0.260 0.549 0.809
O 0.736 0.659 0.153
O 0.852 0.312 0.339
O 0.015 0.090 0.987
O 0.592 0.405 0.703
O 0.012 0.460 0.167
O 0.849 0.178 0.816
O 0.594 0.572 0.344
O 0.151 0.839 0.133
O 0.378 0.085 0.534
O 0.736 0.052 0.458
O 0.924 0.438 0.623
O 0.309 0.234 0.186
O 0.290 0.732 0.348
O 0.323 0.525 0.003
O 0.338 0.841 0.662
O 0.531 0.966 0.190
O 0.099 0.115 0.651
O 0.025 0.007 0.341
Sr has 9 O at 2.48–2.80 Å; Eu has 8 O at 2.28–2.73 Å; Cd has 6 O at 2.27–2.45 Å; Se has 2 or 3 O at 1.66–1.74 Å.

The relaxation of SrEuCdSe4O11 on the coarser k-mesh, printed by the script:
step   energy/eV  volume/Å³  force/(eV/Å)  pressure/GPa  cycles
   1  -454.45348    572.909        0.7389         2.126       5
   2   -454.4374    584.429        0.7324         2.569      79
   3  -454.46398      561.9        0.5368         2.388      43
   4  -454.58333    579.563        0.6491        -0.335      31
   5  -454.60433    576.672        0.2876        -0.276      36
   6  -454.60335    576.672        0.2878        -0.158       5
   7  -454.58578    588.267        0.3794        -0.935      62
   8   -454.5912    582.644        0.4675        -0.293      38
   9  -454.61452    583.906        0.1985         0.096      39
  10   -454.6245    580.517        0.1054         0.062      30
  11   -454.6241    578.592        0.1321        -0.109      33
  12  -454.62508    578.224        0.0315         0.095      22

VASP's OSZICAR for SrEuCdSe4O11, on the final 4×4×2 k-mesh:
       N       E                     dE             d eps       ncg     rms          rms(c)
DAV:   1    -0.454629491012E+03   -0.45463E+03   -0.92215E-04 27330   0.104E-01    0.862E-01
DAV:   2    -0.454632590076E+03   -0.30991E-02   -0.46931E-03 22635   0.484E-01    0.217E+00
DAV:   3    -0.454628171257E+03    0.44188E-02   -0.14012E-03 18780   0.341E-01    0.409E-01
DAV:   4    -0.454628918374E+03   -0.74712E-03   -0.20980E-04 17250   0.703E-02    0.189E-01
DAV:   5    -0.454628968886E+03   -0.50512E-04   -0.23827E-05 15540   0.314E-02    0.143E-01
DAV:   6    -0.454628965639E+03    0.32476E-05   -0.10189E-05 13275   0.294E-02
   1 F= -.45462897E+03 E0= -.45462745E+03  d E =-.303086E-02  mag=    12.0000

CdSe, as DFT relaxed it:
F-43m; a 6.104, b 6.104, c 6.104, α 90.0, β 90.0, γ 90.0
Cd 4a 0.000 0.000 0.000
Se 4d 0.250 0.250 0.750
Cd has 4 neighbours at 2.64 Å; Se has 4 neighbours at 2.64 Å.

The relaxation of CdSe on the coarser k-mesh, printed by the script:
step  energy/eV  volume/Å³  force/(eV/Å)  pressure/GPa  cycles
   1  -35.35162     57.631             0         -0.71       8
   2    -35.353     56.486             0         0.352      11
   3  -35.35338     56.849             0         0.007      11

VASP's OSZICAR for CdSe, on the final 7×7×7 k-mesh:
       N       E                     dE             d eps       ncg     rms          rms(c)
DAV:   1    -0.353665439253E+02   -0.35367E+02   -0.39418E-01  1376   0.248E+00    0.122E+00
DAV:   2    -0.353628389747E+02    0.37050E-02   -0.16784E-02  2144   0.635E-01    0.513E-01
DAV:   3    -0.353632267387E+02   -0.38776E-03   -0.35131E-03  1472   0.253E-01    0.822E-02
DAV:   4    -0.353634066558E+02   -0.17992E-03   -0.24172E-04  1824   0.689E-02    0.192E-02
DAV:   5    -0.353634075903E+02   -0.93445E-06   -0.38317E-05  1520   0.222E-02    0.122E-02
DAV:   6    -0.353634089449E+02   -0.13546E-05   -0.96029E-07  1776   0.437E-03    0.710E-03
DAV:   7    -0.353634104597E+02   -0.15149E-05   -0.28324E-07  1632   0.259E-03    0.316E-04
DAV:   8    -0.353634103371E+02    0.12265E-06   -0.16654E-08  1088   0.497E-04
   1 F= -.35363410E+02 E0= -.35363410E+02  d E =-.124606E-17

SrSe2O5, as DFT relaxed it:
P-1; a 6.871, b 6.923, c 10.752, α 85.4, β 81.9, γ 79.7
Sr 2i 0.193 0.360 0.892
Sr 2i 0.680 0.608 0.756
Se 2i 0.581 0.165 0.618
Se 2i 0.121 0.267 0.564
Se 2i 0.113 0.839 0.782
Se 2i 0.301 0.843 0.041
O 2i 0.700 0.947 0.662
O 2i 0.535 0.289 0.751
O 2i 0.022 0.361 0.702
O 2i 0.239 0.435 0.483
O 2i 0.335 0.093 0.620
O 2i 0.311 0.663 0.761
O 2i 0.819 0.024 0.097
O 2i 0.467 0.221 0.029
O 2i 0.792 0.368 0.947
O 2i 0.054 0.286 0.132
Sr has 8 or 9 O at 2.49–2.74 Å; Se has 3 O at 1.66–1.90 Å.

The relaxation of SrSe2O5 on the coarser k-mesh, printed by the script:
step   energy/eV  volume/Å³  force/(eV/Å)  pressure/GPa  cycles
   1  -358.87357    521.998        0.1956        -1.073      11
   2  -358.95425    511.622        0.1835        -0.671      18
   3  -358.99913    501.721        0.1179        -0.214      13
   4  -358.99306    491.912        0.1068         0.577      14
   5  -359.01511    498.071         0.075        -0.091      14
   6  -359.01445     497.34        0.0732         0.123      14
   7  -359.01583    497.414        0.0304         0.059      14

VASP's OSZICAR for SrSe2O5, on the final 4×4×2 k-mesh:
       N       E                     dE             d eps       ncg     rms          rms(c)
DAV:   1    -0.359111342787E+03   -0.35911E+03   -0.43186E+00  7950   0.128E+01    0.164E+01
DAV:   2    -0.359042044221E+03    0.69299E-01   -0.65316E-01  9180   0.537E+00    0.938E+00
DAV:   3    -0.359016399288E+03    0.25645E-01   -0.14347E-01  9450   0.309E+00    0.697E-01
DAV:   4    -0.359015251020E+03    0.11483E-02   -0.41617E-02  8685   0.104E+00    0.591E-01
DAV:   5    -0.359013412525E+03    0.18385E-02   -0.74819E-03  9360   0.393E-01    0.120E-01
DAV:   6    -0.359013043802E+03    0.36872E-03   -0.13491E-03  9870   0.229E-01    0.126E-01
DAV:   7    -0.359012810274E+03    0.23353E-03   -0.41441E-04  9390   0.148E-01    0.681E-02
DAV:   8    -0.359012780836E+03    0.29438E-04   -0.26989E-04  8895   0.812E-02    0.214E-02
DAV:   9    -0.359012774925E+03    0.59113E-05   -0.57685E-05  7830   0.400E-02
   1 F= -.35901277E+03 E0= -.35901277E+03  d E =-.464934E-21

Se, as DFT relaxed it:
P3221; a 4.321, b 4.321, c 5.025, α 90.0, β 90.0, γ 120.0
Se 3b 0.227 0.000 0.167
Se has 2 neighbours at 2.39 Å.

The relaxation of Se on the coarser k-mesh, printed by the script:
step  energy/eV  volume/Å³  force/(eV/Å)  pressure/GPa  cycles
   1  -42.43173     93.942        0.1435        -0.918       8
   2  -42.44611     92.073        0.1413        -0.785      10
   3  -42.48799      84.55        0.1591        -0.016      11
   4  -42.49432     79.294        0.0917         0.729      10
   5   -42.4967     81.234        0.0034         0.011      10

VASP's OSZICAR for Se, on the final 9×9×7 k-mesh:
       N       E                     dE             d eps       ncg     rms          rms(c)
DAV:   1    -0.424946337208E+02   -0.42495E+02   -0.27271E-01  3408   0.328E+00    0.180E-01
DAV:   2    -0.424967003048E+02   -0.20666E-02   -0.12193E-02  4392   0.531E-01    0.134E-01
DAV:   3    -0.424969754998E+02   -0.27519E-03   -0.60972E-04  3792   0.162E-01    0.247E-02
DAV:   4    -0.424969859569E+02   -0.10457E-04   -0.82491E-05  4392   0.472E-02    0.141E-02
DAV:   5    -0.424969899568E+02   -0.39999E-05   -0.12742E-05  3912   0.255E-02    0.354E-03
DAV:   6    -0.424969902246E+02   -0.26774E-06   -0.15070E-06  3768   0.547E-03
   1 F= -.42496990E+02 E0= -.42496990E+02  d E =-.401412E-13

The lowest states of the two searches for Sr2Eu2Cd2Se5O16, in the potential:
group  atoms  Å³/atom  meV/atom
P1        54    15.41       0.0
P1        27    15.13       0.1
P1        54    14.91       7.1
P1        54    15.16       8.5
P1        54    15.90      11.6
P1        54    15.06      14.3
P1        27    15.23      14.5
P1        27    15.09      14.7
P1        54    15.40      14.9
P1        54    15.57      15.6
P1        54    15.53      16.8
P1        54    15.72      18.4

The lowest of them:
P1; a 5.982, b 6.065, c 23.065, α 94.2, β 94.5, γ 90.3
Sr 0.429 0.007 0.248
Sr 0.405 0.725 0.698
Sr 0.473 0.060 0.074
Sr 0.026 0.490 0.090
Eu 0.534 0.672 0.519
Eu 0.485 0.139 0.441
Eu 0.007 0.131 0.522
Eu 0.007 0.600 0.436
Cd 0.520 0.906 0.887
Cd 0.978 0.566 0.267
Cd 0.044 0.367 0.892
Cd 0.939 0.256 0.700
Se 0.931 0.978 0.169
Se 0.413 0.608 0.983
Se 0.996 0.072 0.331
Se 0.922 0.646 0.612
Se 0.843 0.701 0.797
Se 0.453 0.478 0.193
Se 0.936 0.065 0.991
Se 0.509 0.487 0.345
Se 0.484 0.150 0.613
Se 0.374 0.230 0.781
O 0.764 0.388 0.479
O 0.838 0.844 0.105
O 0.277 0.955 0.600
O 0.659 0.668 0.217
O 0.712 0.150 0.178
O 0.789 0.583 0.347
O 0.025 0.371 0.614
O 0.104 0.220 0.392
O 0.226 0.458 0.766
O 0.624 0.877 0.796
O 0.551 0.198 0.344
O 0.648 0.056 0.560
O 0.300 0.172 0.849
O 0.770 0.242 0.028
O 0.269 0.647 0.918
O 0.587 0.827 0.981
O 0.256 0.876 0.474
O 0.455 0.465 0.121
O 0.633 0.597 0.615
O 0.143 0.139 0.148
O 0.222 0.644 0.201
O 0.090 0.224 0.278
O 0.631 0.062 0.673
O 0.271 0.390 0.495
O 0.775 0.567 0.855
O 0.201 0.047 0.738
O 0.174 0.853 0.325
O 0.766 0.875 0.463
O 0.744 0.527 0.739
O 0.245 0.719 0.032
O 0.842 0.105 0.920
O 0.172 0.229 0.997
Sr has 7 or 8 O at 2.44–2.92 Å; Eu has 6 or 7 O at 2.27–2.62 Å; Cd has 4 to 6 O at 2.16–2.67 Å; Se has 2 or 3 O at 1.66–1.79 Å.

The lowest states of the two searches for SrEuCdSe4O11, in the potential:
group  atoms  Å³/atom  meV/atom
P1        36    15.91       0.0
P1        36    15.51       2.7
P1        36    15.61       3.2
P1        36    14.65       6.7
P1        36    15.14       7.0
P1        36    15.60       8.7
P1        36    15.73      11.8
P1        36    15.89      12.5
P1        36    15.81      12.7
P1        36    15.77      13.0
P1        36    16.17      13.5
P1        36    16.29      14.1

The lowest of them:
P1; a 6.723, b 6.742, c 13.361, α 96.9, β 99.3, γ 103.7
Sr 0.938 0.115 0.845
Sr 0.846 0.557 0.640
Eu 0.411 0.633 0.824
Eu 0.907 0.283 0.359
Cd 0.524 0.708 0.356
Cd 0.355 0.075 0.687
Se 0.408 0.174 0.293
Se 0.809 0.043 0.575
Se 0.914 0.953 0.131
Se 0.513 0.173 0.928
Se 0.069 0.804 0.421
Se 0.324 0.532 0.566
Se 0.581 0.645 0.110
Se 0.981 0.661 0.893
O 0.738 0.348 0.940
O 0.246 0.251 0.364
O 0.540 0.661 0.531
O 0.457 0.750 0.192
O 0.347 0.272 0.847
O 0.692 0.153 0.661
O 0.888 0.982 0.009
O 0.593 0.400 0.300
O 0.543 0.993 0.832
O 0.823 0.141 0.189
O 0.431 0.411 0.658
O 0.164 0.856 0.867
O 0.916 0.612 0.466
O 0.948 0.258 0.540
O 0.559 0.072 0.378
O 0.769 0.693 0.814
O 0.273 0.714 0.654
O 0.469 0.687 0.996
O 0.151 0.648 0.336
O 0.042 0.476 0.812
O 0.883 0.894 0.353
O 0.995 0.978 0.658
Sr has 9 O at 2.48–2.81 Å; Eu has 8 O at 2.23–2.70 Å; Cd has 6 O at 2.23–2.45 Å; Se has 2 or 3 O at 1.65–1.73 Å; Se–Se contacts of 2.62 Å.

The lowest states of the two searches for SrEu2Cd2Se5O15, in the potential:
group  atoms  Å³/atom  meV/atom
P-1       50    15.15       0.0
P1        50    15.16       0.2
P1        50    15.15       0.2
P1        50    15.16       0.2
P1        50    15.16       0.2
P-1       50    15.15       0.3
P1        50    15.15       0.4
P1        50    15.15       0.4
P1        50    14.31       1.9
P-1       50    14.32       2.0
P1        50    14.31       2.2
P1        50    14.31       2.4

The lowest of them:
P-1; a 8.241, b 9.362, c 10.646, α 92.7, β 103.5, γ 107.1
Sr 2i 0.771 0.584 0.514
Eu 2i 0.846 0.655 0.919
Eu 2i 0.952 0.959 0.286
Cd 2i 0.573 0.201 0.704
Cd 2i 0.654 0.280 0.080
Se 2i 0.386 0.400 0.840
Se 2i 0.772 0.035 0.964
Se 2i 0.585 0.788 0.681
Se 2i 0.996 0.421 0.745
Se 2i 0.774 0.149 0.467
O 2i 0.597 0.422 0.920
O 2i 0.611 0.113 0.900
O 2i 0.915 0.471 0.107
O 2i 0.309 0.016 0.630
O 2i 0.276 0.248 0.899
O 2i 0.940 0.130 0.906
O 2i 0.799 0.793 0.713
O 2i 0.788 0.432 0.715
O 2i 0.168 0.873 0.882
O 2i 0.502 0.349 0.446
O 2i 0.533 0.700 0.810
O 2i 0.079 0.533 0.642
O 2i 0.991 0.169 0.495
O 2i 0.376 0.324 0.689
O 2i 0.739 0.100 0.613
Sr has 8 O at 2.54–2.78 Å; Eu has 8 or 9 O at 2.52–2.96 Å; Cd has 5 O at 2.19–2.34 Å; Se has 3 O at 1.68–1.71 Å.

The lowest states of the two searches for Sr2EuCd2Se5O15, in the potential:
group  atoms  Å³/atom  meV/atom
P-1       50    15.16       0.0
P1        50    15.16       0.2
P1        50    15.16       0.2
P1        50    15.17       0.3
P1        50    15.17       0.3
P1        50    15.16       0.3
P-1       50    15.16       0.4
P1        50    15.17       0.5
P1        50    14.34       2.3
P1        50    14.33       2.6
P-1       50    14.34       2.6
P-1       50    14.43       3.6

The lowest of them:
P-1; a 8.237, b 9.366, c 10.652, α 92.8, β 103.4, γ 107.0
Sr 2i 0.452 0.459 0.786
Sr 2i 0.729 0.916 0.986
Eu 2i 0.346 0.155 0.420
Cd 2i 0.155 0.780 0.580
Cd 2i 0.072 0.701 0.204
Se 2i 0.274 0.649 0.967
Se 2i 0.272 0.535 0.463
Se 2i 0.504 0.079 0.755
Se 2i 0.887 0.899 0.340
Se 2i 0.915 0.713 0.819
O 2i 0.111 0.612 0.400
O 2i 0.191 0.485 0.869
O 2i 0.421 0.966 0.858
O 2i 0.224 0.251 0.602
O 2i 0.491 0.669 0.996
O 2i 0.332 0.627 0.617
O 2i 0.288 0.932 0.214
O 2i 0.415 0.971 0.608
O 2i 0.561 0.370 0.595
O 2i 0.701 0.708 0.786
O 2i 0.877 0.824 0.189
O 2i 0.033 0.200 0.310
O 2i 0.762 0.401 0.888
O 2i 0.097 0.922 0.420
O 2i 0.002 0.850 0.946
Sr has 8 O at 2.54–2.80 Å; Eu has 9 O at 2.52–2.96 Å; Cd has 5 O at 2.19–2.34 Å; Se has 3 O at 1.68–1.71 Å.

The lowest states of the two searches for Sr2Eu2CdSe5O15, in the potential:
group  atoms  Å³/atom  meV/atom
P1        50    14.66       0.0
P1        50    14.66       0.2
P1        50    14.67       0.2
P1        50    14.66       0.3
P1        50    14.67       0.3
P1        50    14.67       0.3
P1        50    14.66       0.5
P1        50    14.66       0.7
P-1       50    14.66       0.7
P1        50    14.66       0.8
P1        50    14.66       0.8
P1        50    14.66       0.8

The lowest of them:
P1; a 8.378, b 8.689, c 10.261, α 96.4, β 97.9, γ 93.3
Sr 0.047 0.351 0.151
Sr 0.745 0.450 0.447
Sr 0.847 0.155 0.758
Sr 0.954 0.648 0.848
Eu 0.153 0.844 0.241
Eu 0.256 0.550 0.553
Eu 0.348 0.055 0.650
Eu 0.652 0.944 0.348
Cd 0.443 0.756 0.946
Cd 0.558 0.243 0.053
Se 0.989 0.829 0.552
Se 0.228 0.380 0.846
Se 0.183 0.027 0.960
Se 0.420 0.559 0.239
Se 0.387 0.218 0.346
Se 0.614 0.781 0.652
Se 0.580 0.440 0.760
Se 0.817 0.972 0.039
Se 0.773 0.619 0.153
Se 0.011 0.170 0.447
O 0.198 0.101 0.120
O 0.948 0.056 0.303
O 0.955 0.630 0.098
O 0.429 0.735 0.182
O 0.243 0.564 0.299
O 0.757 0.430 0.180
O 0.453 0.325 0.494
O 0.181 0.295 0.688
O 0.165 0.822 0.489
O 0.631 0.963 0.609
O 0.439 0.788 0.720
O 0.970 0.648 0.598
O 0.631 0.569 0.898
O 0.369 0.430 0.100
O 0.369 0.065 0.918
O 0.811 0.164 0.021
O 0.632 0.934 0.081
O 0.189 0.835 0.977
O 0.820 0.704 0.311
O 0.548 0.675 0.504
O 0.561 0.211 0.278
O 0.030 0.352 0.401
O 0.835 0.177 0.510
O 0.370 0.036 0.391
O 0.053 0.944 0.696
O 0.803 0.898 0.879
O 0.757 0.436 0.700
O 0.243 0.570 0.819
O 0.046 0.368 0.901
O 0.572 0.264 0.817
Sr has 8 or 9 O at 2.55–2.89 Å; Eu has 8 or 9 O at 2.55–2.82 Å; Cd has 6 O at 2.32–2.47 Å; Se has 3 O at 1.68–1.71 Å.

The lowest states of the two searches for SrEuCd2Se4O12, in the potential:
group  atoms  Å³/atom  meV/atom
P-1       40    14.80       0.0
I4        20    14.80       0.1
P4/n      40    14.80       0.2
Cm        20    15.49       8.3
Cm        20    15.49       8.3
P1        40    15.52      11.4
P-1       40    14.48      11.4
P-1       40    14.46      12.0
P-1       40    14.71      12.2
P-1       40    14.57      12.9
Pc        40    14.57      12.9
P1        20    14.71      13.0

The lowest of them:
P-1; a 7.269, b 7.274, c 11.916, α 89.2, β 89.2, γ 70.0
Sr 2i 0.352 0.351 0.351
Eu 2i 0.852 0.852 0.851
Cd 2i 0.126 0.126 0.625
Cd 2i 0.625 0.625 0.125
Se 2i 0.141 0.661 0.599
Se 2i 0.569 0.172 0.630
Se 2i 0.641 0.160 0.099
Se 2i 0.069 0.672 0.130
O 2i 0.464 0.986 0.275
O 2i 0.036 0.513 0.225
O 2i 0.281 0.807 0.613
O 2i 0.875 0.350 0.544
O 2i 0.360 0.222 0.553
O 2i 0.484 0.622 0.291
O 2i 0.016 0.878 0.209
O 2i 0.918 0.820 0.631
O 2i 0.781 0.306 0.112
O 2i 0.376 0.850 0.044
O 2i 0.860 0.721 0.053
O 2i 0.418 0.319 0.131
Sr has 8 O at 2.56–2.67 Å; Eu has 8 O at 2.56–2.67 Å; Cd has 4 O at 2.21–2.22 Å; Se has 3 O at 1.68–1.71 Å.
